# Thermoelectric transport: In3Ag3N4O16, polymorph S5

The nominal charges in In3Ag3N4O16 are In +3, Ag +1, N +5 and O -2.

Seebeck coefficient from the bands alone at 300 K, by net doping, for S5 with a gap of 4.43 eV, in μV/K (VASP, r²SCAN without spin–orbit coupling; BoltzTraP2; ± is the largest change with a tenth of the k-points left out)
| State | Carriers | 10¹⁸ per cm³ | 10¹⁹ | 10²⁰ | 10¹⁹, with the rate following the density of states |
| --- | --- | --- | --- | --- | --- |
| S5 | holes (too heavy for band transport) | +668 | +470 ± 1 | +272 | +435 |
| S5 | electrons | −449 | −256 ± 1 | −96 | −199 |

No power factor or zT
Neither is given for holes and electrons, since their scattering wasn't calculated.
